# A shear to the peak of the stress for S1: Se4Si3Cl4

Its self-consistent runs. A gap that is reported also takes in k-points off these meshes
| Program | Functional | Cutoff (eV) | Cell | Å³/atom | k-points | Energy (eV) | Band edges on its mesh (eV) | Pressure (GPa) | Largest force (eV/Å) |
| --- | --- | --- | --- | --- | --- | --- | --- | --- | --- |
| Our DFT code | r2scan+rvv10 | 500 | Si6Se8Cl8 | 27.720 | 16 | −56329.35625 | 3.1202 6.0987 | −0.058 | 0.0007 |
| Our DFT code | r2scan+rvv10 | 500 | Si6Se8Cl8 | 27.998 | 16 | −56329.34820 | 3.0155 6.0082 | −0.159 | 0.0003 |
| Our DFT code | r2scan+rvv10 | 500 | Si6Se8Cl8 | 27.998 | 16 | −56329.34758 | 2.9982 5.9673 | −0.230 | 0.0008 |
| Our DFT code | r2scan+rvv10 | 500 | Si6Se8Cl8 | 27.998 | 16 | −56329.35262 | 3.0212 6.0065 | −0.136 | 0.0014 |
| Our DFT code | r2scan+rvv10 | 500 | Si6Se8Cl8 | 27.720 | 16 | −56329.35290 | 3.1237 6.0989 | −0.055 | 0.0014 |
| Our DFT code | r2scan+rvv10 | 500 | Si6Se8Cl8 | 27.720 | 16 | −56329.35547 | 3.1204 6.0999 | −0.054 | 0.0013 |
| Our DFT code | r2scan+rvv10 | 500 | Si6Se8Cl8 | 27.522 | 16 | −56329.35909 | 3.1905 6.1520 | 0.010 | 0.0011 |
| Our DFT code | r2scan+rvv10 | 500 | Si6Se8Cl8 | 27.549 | 16 | −56329.35914 | 3.1807 6.1440 | −0.002 | 0.0010 |
| Our DFT code | r2scan+rvv10 | 500 | Si6Se8Cl8 | 27.017 | 16 | −56329.30724 | 3.4129 6.2883 | 0.267 | 0.0009 |
| Our DFT code | r2scan+rvv10 | 500 | Si6Se8Cl8 | 27.589 | 16 | −56329.33772 | 3.1662 6.1252 | 0.031 | 0.0018 |
| Our DFT code | r2scan+rvv10 | 500 | Si6Se8Cl8 | 27.677 | 16 | −56329.33811 | 3.1314 6.0918 | −0.003 | 0.0013 |
| Our DFT code | r2scan+rvv10 | 500 | Si6Se8Cl8 | 27.668 | 16 | −56329.33814 | 3.1351 6.0955 | −0.001 | 0.0021 |
| Our DFT code | r2scan+rvv10 | 500 | Si6Se8Cl8 | 27.822 | 16 | −56329.30890 | 3.0784 6.0226 | −0.028 | 0.0015 |
| Our DFT code | r2scan+rvv10 | 500 | Si6Se8Cl8 | 27.706 | 16 | −56329.32270 | 3.1190 6.0701 | −0.008 | 0.0010 |
| Our DFT code | r2scan+rvv10 | 500 | Si6Se8Cl8 | 27.653 | 16 | −56329.32634 | 3.1400 6.0970 | 0.015 | 0.0010 |
| Our DFT code | r2scan+rvv10 | 500 | Si6Se8Cl8 | 27.699 | 16 | −56329.32643 | 3.1257 6.0860 | 0.004 | 0.0005 |
| Our DFT code | r2scan+rvv10 | 500 | Si6Se8Cl8 | 27.707 | 16 | −56329.32641 | 3.1224 6.0829 | 0.001 | 0.0008 |
| Our DFT code | r2scan+rvv10 | 500 | Si6Se8Cl8 | 27.608 | 16 | −56329.35110 | 3.1577 6.1198 | −0.004 | 0.0008 |
| Our DFT code | r2scan+rvv10 | 500 | Si6Se8Cl8 | 27.596 | 16 | −56329.35111 | 3.1624 6.1240 | 0.000 | 0.0010 |
| Our DFT code | r2scan+rvv10 | 500 | Si6Se8Cl8 | 27.746 | 16 | −56329.31623 | 3.1098 6.0624 | 0.009 | 0.0018 |
| Our DFT code | r2scan+rvv10 | 500 | Si6Se8Cl8 | 27.776 | 16 | −56329.31648 | 3.1008 6.0523 | −0.001 | 0.0020 |
| Our DFT code | r2scan+rvv10 | 500 | Si6Se8Cl8 | 27.722 | 16 | −56329.32766 | 3.1150 6.0737 | −0.001 | 0.0009 |
| Our DFT code | r2scan+rvv10 | 500 | Si6Se8Cl8 | 27.829 | 16 | −56329.30986 | 3.0775 6.0257 | −0.023 | 0.0008 |
| Our DFT code | r2scan+rvv10 | 500 | Si6Se8Cl8 | 27.739 | 16 | −56329.31556 | 3.1079 6.0597 | −0.003 | 0.0012 |
| Our DFT code | r2scan+rvv10 | 500 | Si6Se8Cl8 | 27.716 | 16 | −56329.31712 | 3.1190 6.0760 | 0.011 | 0.0012 |
| Our DFT code | r2scan+rvv10 | 500 | Si6Se8Cl8 | 27.747 | 16 | −56329.31713 | 3.1084 6.0666 | 0.001 | 0.0006 |
